# Self-consistent phonons for F1-1: BaSrHgPbO4

Its self-consistent runs, the preliminary ones and those for corrections included. Energies and band edges depend on the cutoff and k-points, and different programs and functionals share no zero. A gap that is reported also takes in k-points off these meshes
| Program | Functional | Cutoff (eV) | Cell | Å³/atom | k-points | Energy (eV) | Band edges on its mesh (eV) | Pressure (GPa) | Largest force (eV/Å) |
| --- | --- | --- | --- | --- | --- | --- | --- | --- | --- |
| Our DFT code | r2scan+rvv10 | 500 | Ba1Sr1Pb1Hg1O4 | 19.245 | 23 | −37536.49146 | 8.0213 10.6791 | −0.165 | 0.0578 |
| Our DFT code | r2scan+rvv10 | 500 | Ba1Sr1Pb1Hg1O4 | 19.207 | 23 | −37536.49176 | 8.0555 10.7138 | −0.004 | 0.0026 |
| Our DFT code | r2scan+rvv10 | 500 | Ba1Sr1Pb1Hg1O4 | 19.207 | 80 | −37536.49178 | 8.0757 10.7593 | −0.004 | 0.0026 |
| Our DFT code | r2scan+rvv10 | 500 | Ba1Sr1Pb1Hg1O4 | 19.207 | 24 | −37536.49179 | 8.0555 10.8527 | −0.004 | 0.0027 |
| Our DFT code | r2scan+rvv10 | 500 | Ba4Sr4Pb4Hg4O16 | 19.763 | 6 | −150140.52049 | 8.0172 10.1578 | −0.409 | 4.2813 |
| Our DFT code | r2scan+rvv10 | 500 | Ba4Sr4Pb4Hg4O16 | 19.763 | 6 | −150141.81966 | 8.3867 10.1158 | −0.968 | 3.3339 |
| Our DFT code | r2scan+rvv10 | 500 | Ba4Sr4Pb4Hg4O16 | 19.763 | 6 | −150142.35042 | 7.7927 10.3194 | −1.599 | 2.2696 |
| Our DFT code | r2scan+rvv10 | 500 | Ba4Sr4Pb4Hg4O16 | 19.763 | 6 | −150141.64015 | 7.8765 10.0042 | −0.285 | 4.9328 |
| Our DFT code | r2scan+rvv10 | 500 | Ba4Sr4Pb4Hg4O16 | 19.763 | 6 | −150142.44877 | 7.9287 10.0878 | −1.387 | 4.6923 |
| Our DFT code | r2scan+rvv10 | 500 | Ba4Sr4Pb4Hg4O16 | 19.763 | 6 | −150142.41258 | 8.1030 10.2106 | −2.464 | 3.0065 |
| Our DFT code | r2scan+rvv10 | 500 | Ba4Sr4Pb4Hg4O16 | 19.763 | 6 | −150141.69513 | 7.9855 10.4787 | 0.443 | 5.1078 |
| Our DFT code | r2scan+rvv10 | 500 | Ba4Sr4Pb4Hg4O16 | 19.763 | 6 | −150141.97302 | 7.8932 9.7997 | −0.967 | 2.6415 |
| Our DFT code | r2scan+rvv10 | 500 | Ba4Sr4Pb4Hg4O16 | 19.763 | 6 | −150141.41443 | 8.0989 9.9929 | −1.466 | 6.2297 |
| Our DFT code | r2scan+rvv10 | 500 | Ba4Sr4Pb4Hg4O16 | 19.763 | 6 | −150141.35498 | 7.8770 10.1500 | 0.273 | 4.8233 |
| Our DFT code | r2scan+rvv10 | 500 | Ba4Sr4Pb4Hg4O16 | 19.763 | 6 | −150141.76874 | 7.7498 10.2620 | −1.410 | 3.4712 |
| Our DFT code | r2scan+rvv10 | 500 | Ba4Sr4Pb4Hg4O16 | 19.763 | 6 | −150141.65904 | 8.0973 9.9179 | 0.832 | 3.7118 |
| Our DFT code | r2scan+rvv10 | 500 | Ba4Sr4Pb4Hg4O16 | 19.763 | 6 | −150142.41618 | 7.8551 10.0507 | −1.562 | 4.3006 |
| Our DFT code | r2scan+rvv10 | 500 | Ba4Sr4Pb4Hg4O16 | 19.763 | 6 | −150142.41236 | 8.1548 10.2673 | −1.670 | 2.5816 |
